# The search for the structures of Yb8Sm4Eu15 (part 2 of 6)

Yb8Sm4Eu15 is treated as an alloy, with no charges. A search relaxed 39269 starts, in cells of up to 54 atoms, and found 5059 distinct states, numbered from the lowest. These energies come from a learned interatomic potential, not from DFT, and are for static structures at zero pressure. They are in meV per atom above the lowest state. A structure is given by its space group, its conventional cell in Å and degrees, and one atom of each site, with its Wyckoff position and fractional coordinates. Wave vectors and meshes refer to the primitive cell that was calculated, which isn't always the one printed. An atom's neighbours are those within 1.2 times the distance of its nearest, with each distance scaled by the two atoms' covalent radii, and any within the sum of those radii.

## The low-lying structures

S26, with 54 atoms in the cell that was calculated:
P1; a 3.853, b 6.668, c 84.680, α 90.8, β 91.3, γ 90.0
Yb 0.423 0.405 0.840
Yb 0.141 0.644 0.292
Yb 0.340 0.040 0.668
Yb 0.758 0.515 0.518
Yb 0.319 0.366 0.631
Yb 0.011 0.601 0.028
Yb 0.238 0.343 0.481
Yb 0.939 0.577 0.876
Yb 0.622 0.473 0.255
Yb 0.161 0.319 0.330
Yb 0.028 0.275 0.065
Yb 0.923 0.903 0.840
Yb 0.699 0.830 0.405
Yb 0.474 0.088 0.952
Yb 0.062 0.287 0.141
Yb 0.777 0.854 0.556
Sm 0.875 0.551 0.737
Sm 0.907 0.563 0.805
Sm 0.392 0.391 0.771
Sm 0.358 0.378 0.704
Sm 0.375 0.051 0.737
Sm 0.407 0.064 0.805
Sm 0.892 0.891 0.771
Sm 0.858 0.880 0.704
Eu 0.528 0.773 0.065
Eu 0.199 0.331 0.405
Eu 0.641 0.148 0.292
Eu 0.974 0.588 0.952
Eu 0.681 0.491 0.367
Eu 0.457 0.417 0.914
Eu 0.562 0.788 0.141
Eu 0.798 0.527 0.594
Eu 0.101 0.301 0.217
Eu 0.277 0.356 0.555
Eu 0.718 0.503 0.443
Eu 0.492 0.761 0.990
Eu 0.258 0.015 0.518
Eu 0.580 0.128 0.178
Eu 0.819 0.868 0.631
Eu 0.544 0.115 0.103
Eu 0.181 0.990 0.367
Eu 0.511 0.103 0.028
Eu 0.957 0.917 0.914
Eu 0.739 0.843 0.481
Eu 0.439 0.076 0.876
Eu 0.298 0.026 0.593
Eu 0.122 0.972 0.255
Eu 0.601 0.799 0.217
Eu 0.218 0.003 0.443
Eu 0.661 0.817 0.329
Eu 0.992 0.260 0.990
Eu 0.080 0.626 0.179
Eu 0.044 0.613 0.103
Eu 0.839 0.538 0.668
Yb has 12 neighbours at 3.70–3.93 Å; Sm has 12 neighbours at 3.60–3.86 Å; Eu has 12 neighbours at 3.76–3.97 Å.
Volume 40.27 Å³/atom. Energy +0.3 meV/atom.

S27, with 54 atoms in the cell that was calculated:
P1; a 3.853, b 6.666, c 84.676, α 90.8, β 91.3, γ 90.0
Yb 0.954 0.919 0.915
Yb 0.343 0.039 0.669
Yb 0.767 0.513 0.518
Yb 0.325 0.364 0.631
Yb 0.043 0.616 0.103
Yb 0.007 0.604 0.028
Yb 0.246 0.343 0.481
Yb 0.938 0.580 0.878
Yb 0.620 0.477 0.254
Yb 0.159 0.321 0.330
Yb 0.025 0.279 0.065
Yb 0.923 0.904 0.840
Yb 0.699 0.832 0.406
Yb 0.471 0.091 0.952
Yb 0.062 0.291 0.140
Yb 0.787 0.852 0.556
Sm 0.878 0.551 0.738
Sm 0.908 0.564 0.805
Sm 0.393 0.391 0.771
Sm 0.362 0.378 0.704
Sm 0.378 0.051 0.738
Sm 0.408 0.062 0.805
Sm 0.893 0.891 0.771
Sm 0.862 0.879 0.704
Eu 0.525 0.776 0.065
Eu 0.423 0.406 0.841
Eu 0.199 0.333 0.406
Eu 0.640 0.151 0.292
Eu 0.971 0.593 0.953
Eu 0.679 0.493 0.367
Eu 0.454 0.419 0.915
Eu 0.561 0.790 0.140
Eu 0.806 0.525 0.594
Eu 0.100 0.305 0.216
Eu 0.287 0.355 0.556
Eu 0.722 0.503 0.444
Eu 0.489 0.764 0.991
Eu 0.267 0.013 0.519
Eu 0.140 0.648 0.292
Eu 0.580 0.132 0.178
Eu 0.824 0.867 0.631
Eu 0.543 0.120 0.102
Eu 0.179 0.993 0.368
Eu 0.507 0.106 0.028
Eu 0.746 0.842 0.481
Eu 0.438 0.076 0.878
Eu 0.305 0.025 0.593
Eu 0.120 0.978 0.254
Eu 0.600 0.804 0.216
Eu 0.222 0.003 0.443
Eu 0.659 0.821 0.330
Eu 0.989 0.263 0.990
Eu 0.080 0.631 0.178
Eu 0.844 0.537 0.668
Yb has 12 neighbours at 3.72–3.93 Å; Sm has 12 neighbours at 3.60–3.86 Å; Eu has 12 neighbours at 3.76–3.96 Å.
Volume 40.26 Å³/atom. Energy +0.3 meV/atom.

S28, with 54 atoms in the cell that was calculated:
P1; a 3.852, b 6.667, c 84.665, α 90.8, β 91.3, γ 90.0
Yb 0.888 0.698 0.783
Yb 0.499 0.237 0.009
Yb 0.036 0.082 0.084
Yb 0.658 0.959 0.331
Yb 0.233 0.483 0.482
Yb 0.677 0.633 0.369
Yb 0.944 0.385 0.897
Yb 0.980 0.396 0.972
Yb 0.751 0.654 0.519
Yb 0.370 0.527 0.746
Yb 0.828 0.681 0.670
Yb 0.073 0.096 0.160
Yb 0.290 0.169 0.595
Yb 0.518 0.911 0.047
Yb 0.925 0.711 0.859
Yb 0.215 0.144 0.444
Sm 0.123 0.448 0.262
Sm 0.090 0.435 0.195
Sm 0.607 0.610 0.229
Sm 0.640 0.621 0.296
Sm 0.624 0.949 0.262
Sm 0.590 0.938 0.195
Sm 0.107 0.109 0.229
Sm 0.140 0.119 0.296
Eu 0.462 0.226 0.934
Eu 0.573 0.596 0.160
Eu 0.790 0.668 0.595
Eu 0.349 0.852 0.708
Eu 0.017 0.407 0.046
Eu 0.309 0.509 0.633
Eu 0.536 0.583 0.084
Eu 0.425 0.213 0.859
Eu 0.197 0.472 0.406
Eu 0.716 0.641 0.445
Eu 0.270 0.496 0.557
Eu 0.733 0.983 0.481
Eu 0.849 0.355 0.709
Eu 0.407 0.870 0.821
Eu 0.177 0.130 0.369
Eu 0.444 0.883 0.896
Eu 0.808 0.009 0.632
Eu 0.480 0.898 0.972
Eu 0.252 0.155 0.519
Eu 0.554 0.924 0.122
Eu 0.697 0.972 0.407
Eu 0.870 0.024 0.746
Eu 0.389 0.200 0.784
Eu 0.771 0.996 0.557
Eu 0.328 0.182 0.670
Eu 0.999 0.738 0.010
Eu 0.907 0.373 0.821
Eu 0.054 0.421 0.122
Eu 0.158 0.461 0.332
Eu 0.961 0.723 0.934
Yb has 12 neighbours at 3.72–3.94 Å; Sm has 12 neighbours at 3.60–3.87 Å; Eu has 12 neighbours at 3.76–3.94 Å.
Volume 40.25 Å³/atom. Energy +0.4 meV/atom.

S29, with 54 atoms in the cell that was calculated:
P1; a 3.851, b 6.669, c 84.656, α 89.3, β 88.7, γ 90.0
Yb 0.492 0.757 0.009
Yb 0.129 0.973 0.746
Yb 0.768 0.517 0.482
Yb 0.091 0.626 0.821
Yb 0.323 0.370 0.369
Yb 0.050 0.613 0.897
Yb 0.010 0.598 0.973
Yb 0.246 0.344 0.519
Yb 0.938 0.573 0.122
Yb 0.838 0.541 0.332
Yb 0.629 0.473 0.746
Yb 0.165 0.317 0.671
Yb 0.919 0.899 0.160
Yb 0.702 0.830 0.595
Yb 0.474 0.084 0.047
Yb 0.787 0.856 0.445
Sm 0.869 0.551 0.263
Sm 0.901 0.562 0.196
Sm 0.385 0.389 0.229
Sm 0.353 0.381 0.296
Sm 0.369 0.051 0.263
Sm 0.401 0.060 0.195
Sm 0.885 0.889 0.229
Sm 0.854 0.878 0.296
Eu 0.530 0.771 0.935
Eu 0.419 0.401 0.160
Eu 0.202 0.331 0.595
Eu 0.646 0.146 0.709
Eu 0.974 0.586 0.047
Eu 0.682 0.490 0.633
Eu 0.456 0.411 0.085
Eu 0.570 0.785 0.859
Eu 0.806 0.529 0.407
Eu 0.112 0.300 0.783
Eu 0.287 0.359 0.445
Eu 0.724 0.503 0.557
Eu 0.268 0.017 0.482
Eu 0.146 0.644 0.709
Eu 0.591 0.126 0.821
Eu 0.823 0.869 0.369
Eu 0.549 0.113 0.897
Eu 0.183 0.990 0.633
Eu 0.510 0.097 0.972
Eu 0.956 0.911 0.085
Eu 0.745 0.844 0.519
Eu 0.438 0.071 0.123
Eu 0.305 0.030 0.407
Eu 0.339 0.041 0.332
Eu 0.611 0.799 0.784
Eu 0.223 0.003 0.557
Eu 0.665 0.817 0.671
Eu 0.992 0.257 0.010
Eu 0.030 0.274 0.935
Eu 0.070 0.288 0.859
Yb has 12 neighbours at 3.73–3.94 Å; Sm has 12 neighbours at 3.60–3.87 Å; Eu has 12 neighbours at 3.74–3.94 Å.
Volume 40.24 Å³/atom. Energy +0.4 meV/atom.

S30, with 54 atoms in the cell that was calculated:
P1; a 3.853, b 6.666, c 84.679, α 90.8, β 91.3, γ 90.0
Yb 0.491 0.764 0.990
Yb 0.583 0.133 0.178
Yb 0.954 0.918 0.915
Yb 0.334 0.041 0.669
Yb 0.083 0.630 0.178
Yb 0.315 0.367 0.631
Yb 0.238 0.346 0.480
Yb 0.936 0.580 0.878
Yb 0.621 0.477 0.253
Yb 0.160 0.321 0.329
Yb 0.028 0.277 0.065
Yb 0.919 0.904 0.841
Yb 0.698 0.833 0.404
Yb 0.473 0.090 0.952
Yb 0.066 0.292 0.141
Yb 0.776 0.857 0.556
Sm 0.868 0.553 0.738
Sm 0.902 0.566 0.805
Sm 0.385 0.392 0.772
Sm 0.351 0.380 0.704
Sm 0.368 0.052 0.738
Sm 0.402 0.064 0.805
Sm 0.885 0.893 0.772
Sm 0.851 0.881 0.704
Eu 0.528 0.777 0.065
Eu 0.420 0.406 0.841
Eu 0.199 0.334 0.404
Eu 0.642 0.150 0.291
Eu 0.973 0.593 0.953
Eu 0.679 0.493 0.366
Eu 0.454 0.419 0.915
Eu 0.566 0.792 0.141
Eu 0.796 0.529 0.594
Eu 0.102 0.305 0.215
Eu 0.276 0.358 0.556
Eu 0.719 0.506 0.442
Eu 0.257 0.018 0.518
Eu 0.142 0.647 0.291
Eu 0.815 0.870 0.632
Eu 0.547 0.120 0.103
Eu 0.180 0.993 0.367
Eu 0.509 0.105 0.028
Eu 0.738 0.847 0.480
Eu 0.436 0.076 0.878
Eu 0.296 0.029 0.593
Eu 0.122 0.977 0.253
Eu 0.602 0.803 0.215
Eu 0.218 0.006 0.442
Eu 0.661 0.820 0.329
Eu 0.991 0.261 0.990
Eu 0.756 0.517 0.518
Eu 0.047 0.617 0.103
Eu 0.009 0.604 0.027
Eu 0.834 0.539 0.669
Yb has 12 neighbours at 3.72–3.92 Å; Sm has 12 neighbours at 3.60–3.86 Å; Eu has 12 neighbours at 3.76–3.92 Å.
Volume 40.26 Å³/atom. Energy +0.4 meV/atom.

S31, with 54 atoms in the cell that was calculated:
P1; a 3.853, b 6.667, c 84.676, α 90.8, β 91.3, γ 90.0
Yb 0.484 0.895 0.972
Yb 0.700 0.973 0.407
Yb 0.662 0.960 0.332
Yb 0.390 0.201 0.784
Yb 0.237 0.487 0.482
Yb 0.909 0.371 0.820
Yb 0.681 0.635 0.370
Yb 0.755 0.660 0.519
Yb 0.060 0.422 0.123
Yb 0.371 0.528 0.746
Yb 0.830 0.683 0.670
Yb 0.078 0.097 0.161
Yb 0.292 0.172 0.595
Yb 0.523 0.909 0.048
Yb 0.926 0.710 0.858
Yb 0.218 0.145 0.444
Sm 0.128 0.448 0.263
Sm 0.095 0.435 0.196
Sm 0.611 0.608 0.230
Sm 0.645 0.621 0.297
Sm 0.628 0.948 0.263
Sm 0.595 0.937 0.196
Sm 0.111 0.108 0.230
Sm 0.145 0.120 0.297
Eu 0.465 0.222 0.934
Eu 0.578 0.594 0.160
Eu 0.792 0.671 0.595
Eu 0.351 0.855 0.708
Eu 0.023 0.409 0.048
Eu 0.310 0.511 0.633
Eu 0.543 0.582 0.086
Eu 0.425 0.212 0.858
Eu 0.199 0.474 0.407
Eu 0.890 0.697 0.783
Eu 0.718 0.644 0.444
Eu 0.273 0.500 0.556
Eu 0.505 0.234 0.010
Eu 0.736 0.988 0.481
Eu 0.851 0.357 0.708
Eu 0.409 0.871 0.821
Eu 0.181 0.131 0.370
Eu 0.445 0.882 0.895
Eu 0.810 0.011 0.632
Eu 0.043 0.082 0.085
Eu 0.255 0.160 0.519
Eu 0.560 0.924 0.123
Eu 0.871 0.030 0.746
Eu 0.773 0.000 0.557
Eu 0.329 0.183 0.670
Eu 0.005 0.736 0.010
Eu 0.945 0.383 0.896
Eu 0.984 0.395 0.972
Eu 0.162 0.462 0.333
Eu 0.965 0.723 0.934
Yb has 12 neighbours at 3.72–3.93 Å; Sm has 12 neighbours at 3.60–3.86 Å; Eu has 12 neighbours at 3.76–3.96 Å.
Volume 40.27 Å³/atom. Energy +0.4 meV/atom.

S32, with 54 atoms in the cell that was calculated:
P1; a 3.851, b 6.668, c 84.676, α 90.8, β 91.3, γ 90.0
Yb 0.509 0.241 0.009
Yb 0.412 0.873 0.822
Yb 0.912 0.376 0.822
Yb 0.684 0.629 0.368
Yb 0.949 0.386 0.896
Yb 0.990 0.399 0.972
Yb 0.758 0.655 0.520
Yb 0.062 0.422 0.122
Yb 0.165 0.458 0.332
Yb 0.372 0.529 0.747
Yb 0.835 0.682 0.671
Yb 0.080 0.096 0.160
Yb 0.296 0.168 0.596
Yb 0.527 0.913 0.047
Yb 0.931 0.712 0.859
Yb 0.222 0.142 0.444
Sm 0.130 0.445 0.262
Sm 0.097 0.433 0.195
Sm 0.614 0.606 0.229
Sm 0.647 0.616 0.296
Sm 0.630 0.945 0.262
Sm 0.597 0.935 0.195
Sm 0.114 0.106 0.229
Sm 0.147 0.119 0.296
Eu 0.468 0.227 0.934
Eu 0.580 0.593 0.159
Eu 0.796 0.667 0.596
Eu 0.353 0.854 0.709
Eu 0.027 0.411 0.046
Eu 0.315 0.508 0.634
Eu 0.545 0.584 0.085
Eu 0.431 0.214 0.859
Eu 0.203 0.469 0.406
Eu 0.891 0.701 0.785
Eu 0.722 0.641 0.444
Eu 0.276 0.495 0.557
Eu 0.740 0.982 0.482
Eu 0.853 0.357 0.710
Eu 0.184 0.130 0.369
Eu 0.449 0.884 0.896
Eu 0.815 0.008 0.633
Eu 0.489 0.901 0.972
Eu 0.045 0.084 0.084
Eu 0.258 0.154 0.520
Eu 0.562 0.924 0.122
Eu 0.703 0.969 0.407
Eu 0.665 0.957 0.331
Eu 0.872 0.028 0.747
Eu 0.392 0.203 0.785
Eu 0.776 0.995 0.558
Eu 0.335 0.182 0.671
Eu 0.009 0.741 0.009
Eu 0.240 0.482 0.482
Eu 0.968 0.724 0.934
Yb has 12 neighbours at 3.72–3.93 Å; Sm has 12 neighbours at 3.60–3.87 Å; Eu has 12 neighbours at 3.74–3.93 Å.
Volume 40.25 Å³/atom. Energy +0.4 meV/atom.

S33, with 54 atoms in the cell that was calculated:
P1; a 3.852, b 6.666, c 84.675, α 89.2, β 88.7, γ 90.0
Yb 0.715 0.641 0.555
Yb 0.234 0.483 0.518
Yb 0.914 0.373 0.178
Yb 0.678 0.630 0.630
Yb 0.990 0.398 0.028
Yb 0.753 0.655 0.481
Yb 0.058 0.421 0.877
Yb 0.160 0.459 0.667
Yb 0.376 0.526 0.254
Yb 0.837 0.683 0.330
Yb 0.972 0.724 0.065
Yb 0.076 0.096 0.839
Yb 0.294 0.170 0.406
Yb 0.525 0.909 0.952
Yb 0.934 0.711 0.141
Yb 0.215 0.145 0.555
Sm 0.126 0.446 0.737
Sm 0.093 0.433 0.804
Sm 0.610 0.607 0.770
Sm 0.643 0.617 0.703
Sm 0.626 0.946 0.737
Sm 0.593 0.935 0.804
Sm 0.110 0.106 0.770
Sm 0.143 0.120 0.703
Eu 0.471 0.225 0.065
Eu 0.576 0.593 0.840
Eu 0.794 0.669 0.405
Eu 0.356 0.853 0.292
Eu 0.025 0.409 0.952
Eu 0.316 0.510 0.367
Eu 0.542 0.582 0.914
Eu 0.433 0.213 0.141
Eu 0.197 0.471 0.592
Eu 0.896 0.697 0.216
Eu 0.274 0.496 0.444
Eu 0.508 0.237 0.990
Eu 0.734 0.982 0.518
Eu 0.856 0.356 0.292
Eu 0.415 0.870 0.178
Eu 0.179 0.131 0.630
Eu 0.453 0.883 0.103
Eu 0.815 0.010 0.368
Eu 0.490 0.895 0.028
Eu 0.041 0.081 0.915
Eu 0.254 0.156 0.481
Eu 0.558 0.923 0.877
Eu 0.697 0.969 0.592
Eu 0.660 0.958 0.667
Eu 0.875 0.026 0.254
Eu 0.395 0.200 0.216
Eu 0.774 0.996 0.443
Eu 0.336 0.183 0.330
Eu 0.008 0.737 0.990
Eu 0.952 0.386 0.103
Yb has 12 neighbours at 3.72–3.93 Å; Sm has 12 neighbours at 3.60–3.87 Å; Eu has 12 neighbours at 3.75–3.93 Å.
Volume 40.25 Å³/atom. Energy +0.4 meV/atom.

S34, with 54 atoms in the cell that was calculated:
P1; a 3.853, b 6.665, c 84.678, α 90.8, β 91.3, γ 90.0
Yb 0.540 0.581 0.085
Yb 0.660 0.962 0.331
Yb 0.234 0.485 0.483
Yb 0.907 0.370 0.823
Yb 0.943 0.382 0.897
Yb 0.982 0.395 0.972
Yb 0.754 0.657 0.520
Yb 0.060 0.423 0.122
Yb 0.369 0.526 0.747
Yb 0.831 0.684 0.671
Yb 0.963 0.720 0.934
Yb 0.079 0.098 0.159
Yb 0.295 0.172 0.595
Yb 0.520 0.907 0.047
Yb 0.924 0.707 0.860
Yb 0.215 0.146 0.445
Sm 0.127 0.451 0.262
Sm 0.096 0.438 0.195
Sm 0.612 0.611 0.228
Sm 0.643 0.624 0.296
Sm 0.628 0.951 0.262
Sm 0.596 0.940 0.195
Sm 0.112 0.111 0.228
Sm 0.143 0.122 0.296
Eu 0.463 0.223 0.934
Eu 0.579 0.596 0.159
Eu 0.795 0.671 0.595
Eu 0.350 0.854 0.709
Eu 0.020 0.409 0.047
Eu 0.314 0.512 0.633
Eu 0.423 0.210 0.860
Eu 0.196 0.473 0.407
Eu 0.888 0.696 0.784
Eu 0.714 0.644 0.446
Eu 0.275 0.499 0.557
Eu 0.501 0.235 0.009
Eu 0.733 0.986 0.482
Eu 0.850 0.357 0.709
Eu 0.407 0.868 0.823
Eu 0.178 0.133 0.369
Eu 0.443 0.879 0.897
Eu 0.814 0.012 0.633
Eu 0.482 0.893 0.971
Eu 0.039 0.081 0.084
Eu 0.254 0.157 0.520
Eu 0.560 0.924 0.122
Eu 0.696 0.974 0.408
Eu 0.869 0.026 0.747
Eu 0.388 0.199 0.785
Eu 0.775 0.999 0.558
Eu 0.331 0.185 0.671
Eu 0.002 0.735 0.010
Eu 0.678 0.635 0.369
Eu 0.160 0.463 0.331
Yb has 12 neighbours at 3.72–3.93 Å; Sm has 12 neighbours at 3.60–3.86 Å; Eu has 12 neighbours at 3.75–3.96 Å.
Volume 40.26 Å³/atom. Energy +0.4 meV/atom.

S35, with 54 atoms in the cell that was calculated:
Cm; a 169.297, b 3.852, c 6.668, α 90.0, β 90.8, γ 90.0
Yb 2a 0.062 0.500 0.853
Yb 2a 0.449 0.000 0.482
Yb 2a 0.119 0.000 0.375
Yb 2a 0.392 0.500 0.629
Yb 2a 0.156 0.000 0.388
Yb 2a 0.193 0.000 0.400
Yb 2a 0.468 0.500 0.653
Yb 2a 0.374 0.000 0.458
Yb 2a 0.081 0.500 0.527
Yb 2a 0.044 0.000 0.681
Yb 2a 0.174 0.000 0.725
Yb 2a 0.288 0.000 0.099
Yb 2a 0.006 0.500 0.167
Yb 2a 0.231 0.500 0.913
Yb 2a 0.137 0.000 0.712
Yb 2a 0.411 0.500 0.968
Sm 2a 0.339 0.000 0.447
Sm 2a 0.306 0.000 0.436
Sm 2a 0.323 0.500 0.609
Sm 2a 0.356 0.500 0.617
Sm 2a 0.339 0.500 0.947
Sm 2a 0.306 0.500 0.939
Sm 2a 0.323 0.000 0.108
Sm 2a 0.356 0.000 0.120
Eu 2a 0.174 0.500 0.228
Eu 2a 0.288 0.500 0.598
Eu 2a 0.006 0.000 0.666
Eu 2a 0.231 0.000 0.412
Eu 2a 0.025 0.500 0.507
Eu 2a 0.250 0.500 0.587
Eu 2a 0.137 0.500 0.216
Eu 2a 0.269 0.000 0.426
Eu 2a 0.411 0.000 0.471
Eu 2a 0.100 0.000 0.699
Eu 2a 0.430 0.500 0.641
Eu 2a 0.486 0.000 0.494
Eu 2a 0.212 0.500 0.239
Eu 2a 0.449 0.500 0.981
Eu 2a 0.062 0.000 0.356
Eu 2a 0.119 0.500 0.873
Eu 2a 0.393 0.000 0.129
Eu 2a 0.156 0.500 0.885
Eu 2a 0.024 0.000 0.007
Eu 2a 0.193 0.500 0.898
Eu 2a 0.250 0.000 0.085
Eu 2a 0.468 0.000 0.154
Eu 2a 0.374 0.500 0.958
Eu 2a 0.081 0.000 0.026
Eu 2a 0.100 0.500 0.201
Eu 2a 0.430 0.000 0.142
Eu 2a 0.487 0.500 0.994
Eu 2a 0.043 0.500 0.179
Eu 2a 0.212 0.000 0.740
Eu 2a 0.269 0.500 0.927
Yb has 12 neighbours at 3.74–3.93 Å; Sm has 12 neighbours at 3.60–3.87 Å; Eu has 12 neighbours at 3.74–3.96 Å.
Volume 40.26 Å³/atom. Energy +0.4 meV/atom.

S36, with 54 atoms in the cell that was calculated:
P1; a 3.852, b 6.667, c 84.681, α 90.8, β 91.3, γ 90.0
Yb 0.201 0.472 0.407
Yb 0.506 0.238 0.009
Yb 0.413 0.875 0.823
Yb 0.913 0.378 0.822
Yb 0.949 0.389 0.896
Yb 0.987 0.399 0.972
Yb 0.757 0.657 0.520
Yb 0.062 0.422 0.122
Yb 0.163 0.459 0.331
Yb 0.376 0.529 0.747
Yb 0.834 0.681 0.671
Yb 0.080 0.096 0.160
Yb 0.294 0.168 0.596
Yb 0.527 0.910 0.047
Yb 0.931 0.716 0.859
Yb 0.220 0.146 0.444
Sm 0.130 0.446 0.262
Sm 0.097 0.434 0.195
Sm 0.613 0.608 0.228
Sm 0.646 0.617 0.296
Sm 0.630 0.946 0.262
Sm 0.597 0.936 0.195
Sm 0.113 0.107 0.228
Sm 0.146 0.120 0.296
Eu 0.468 0.229 0.934
Eu 0.580 0.594 0.159
Eu 0.794 0.667 0.596
Eu 0.355 0.854 0.709
Eu 0.026 0.408 0.046
Eu 0.313 0.508 0.634
Eu 0.545 0.581 0.085
Eu 0.431 0.218 0.859
Eu 0.895 0.702 0.785
Eu 0.720 0.643 0.444
Eu 0.275 0.495 0.557
Eu 0.739 0.984 0.482
Eu 0.855 0.357 0.710
Eu 0.182 0.133 0.369
Eu 0.449 0.888 0.896
Eu 0.813 0.008 0.633
Eu 0.487 0.900 0.972
Eu 0.046 0.081 0.084
Eu 0.257 0.156 0.520
Eu 0.563 0.924 0.122
Eu 0.701 0.973 0.407
Eu 0.663 0.959 0.331
Eu 0.876 0.029 0.747
Eu 0.395 0.203 0.785
Eu 0.775 0.996 0.558
Eu 0.334 0.182 0.671
Eu 0.007 0.738 0.009
Eu 0.239 0.485 0.482
Eu 0.682 0.631 0.369
Eu 0.968 0.726 0.934
Yb has 12 neighbours at 3.72–3.92 Å; Sm has 12 neighbours at 3.60–3.86 Å; Eu has 12 neighbours at 3.76–3.93 Å.
Volume 40.26 Å³/atom. Energy +0.4 meV/atom.

S37, with 54 atoms in the cell that was calculated:
P1; a 3.853, b 6.665, c 84.676, α 90.8, β 91.3, γ 90.0
Yb 0.219 0.404 0.432
Yb 0.903 0.300 0.807
Yb 0.564 0.513 0.110
Yb 0.884 0.626 0.770
Yb 0.115 0.369 0.223
Yb 0.846 0.614 0.695
Yb 0.808 0.603 0.621
Yb 0.047 0.342 0.073
Yb 0.633 0.542 0.260
Yb 0.964 0.315 0.922
Yb 0.827 0.277 0.658
Yb 0.507 0.828 0.997
Yb 0.271 0.091 0.545
Yb 0.865 0.289 0.733
Yb 0.237 0.079 0.470
Yb 0.097 0.028 0.186
Sm 0.669 0.554 0.329
Sm 0.702 0.565 0.397
Sm 0.186 0.394 0.363
Sm 0.152 0.384 0.296
Sm 0.168 0.055 0.329
Sm 0.202 0.067 0.397
Sm 0.685 0.894 0.363
Sm 0.651 0.881 0.296
Eu 0.327 0.773 0.658
Eu 0.007 0.329 0.997
Eu 0.444 0.144 0.884
Eu 0.771 0.592 0.545
Eu 0.486 0.487 0.959
Eu 0.254 0.417 0.507
Eu 0.365 0.786 0.733
Eu 0.736 0.577 0.469
Eu 0.597 0.525 0.186
Eu 0.081 0.354 0.148
Eu 0.528 0.501 0.035
Eu 0.290 0.764 0.583
Eu 0.064 0.015 0.110
Eu 0.944 0.643 0.883
Eu 0.384 0.129 0.770
Eu 0.615 0.869 0.223
Eu 0.345 0.117 0.695
Eu 0.986 0.987 0.960
Eu 0.308 0.105 0.621
Eu 0.754 0.919 0.507
Eu 0.547 0.841 0.073
Eu 0.133 0.042 0.260
Eu 0.923 0.972 0.845
Eu 0.403 0.799 0.807
Eu 0.581 0.854 0.148
Eu 0.027 0.001 0.035
Eu 0.464 0.815 0.922
Eu 0.789 0.263 0.583
Eu 0.423 0.470 0.845
Eu 0.719 0.906 0.433
Yb has 12 neighbours at 3.73–3.93 Å; Sm has 12 neighbours at 3.60–3.87 Å; Eu has 12 neighbours at 3.74–3.97 Å.
Volume 40.26 Å³/atom. Energy +0.4 meV/atom.

S38, with 54 atoms in the cell that was calculated:
P1; a 3.853, b 6.665, c 84.683, α 90.8, β 91.3, γ 90.0
Yb 0.484 0.894 0.972
Yb 0.665 0.961 0.332
Yb 0.238 0.487 0.482
Yb 0.912 0.371 0.822
Yb 0.682 0.636 0.369
Yb 0.949 0.384 0.897
Yb 0.984 0.394 0.972
Yb 0.756 0.658 0.519
Yb 0.061 0.421 0.122
Yb 0.373 0.528 0.746
Yb 0.832 0.684 0.670
Yb 0.080 0.096 0.160
Yb 0.294 0.173 0.595
Yb 0.522 0.906 0.047
Yb 0.931 0.709 0.859
Yb 0.219 0.148 0.444
Sm 0.132 0.450 0.263
Sm 0.098 0.436 0.195
Sm 0.615 0.610 0.229
Sm 0.648 0.623 0.296
Sm 0.632 0.950 0.263
Sm 0.597 0.938 0.195
Sm 0.115 0.110 0.229
Sm 0.148 0.121 0.296
Eu 0.466 0.223 0.934
Eu 0.580 0.594 0.160
Eu 0.794 0.672 0.595
Eu 0.352 0.855 0.708
Eu 0.021 0.407 0.047
Eu 0.312 0.513 0.633
Eu 0.542 0.580 0.085
Eu 0.431 0.212 0.859
Eu 0.200 0.474 0.407
Eu 0.893 0.698 0.784
Eu 0.719 0.645 0.445
Eu 0.274 0.500 0.557
Eu 0.501 0.233 0.009
Eu 0.738 0.987 0.482
Eu 0.853 0.358 0.709
Eu 0.413 0.869 0.822
Eu 0.182 0.133 0.369
Eu 0.449 0.882 0.896
Eu 0.812 0.013 0.632
Eu 0.042 0.079 0.084
Eu 0.256 0.159 0.519
Eu 0.561 0.923 0.123
Eu 0.700 0.974 0.407
Eu 0.873 0.028 0.746
Eu 0.394 0.201 0.784
Eu 0.775 0.000 0.557
Eu 0.332 0.184 0.670
Eu 0.002 0.734 0.009
Eu 0.164 0.464 0.332
Eu 0.966 0.722 0.934
Yb has 12 neighbours at 3.72–3.93 Å; Sm has 12 neighbours at 3.60–3.86 Å; Eu has 12 neighbours at 3.76–3.93 Å.
Volume 40.25 Å³/atom. Energy +0.4 meV/atom.

S39, with 54 atoms in the cell that was calculated:
P1; a 3.853, b 6.668, c 84.684, α 90.8, β 91.3, γ 90.0
Yb 0.467 0.226 0.934
Yb 0.660 0.959 0.332
Yb 0.236 0.483 0.482
Yb 0.680 0.633 0.369
Yb 0.949 0.385 0.898
Yb 0.985 0.397 0.971
Yb 0.753 0.654 0.519
Yb 0.055 0.421 0.122
Yb 0.369 0.527 0.746
Yb 0.829 0.680 0.670
Yb 0.967 0.722 0.934
Yb 0.074 0.096 0.160
Yb 0.290 0.167 0.595
Yb 0.522 0.909 0.047
Yb 0.930 0.711 0.860
Yb 0.218 0.144 0.445
Sm 0.125 0.447 0.263
Sm 0.092 0.435 0.195
Sm 0.608 0.608 0.229
Sm 0.643 0.621 0.296
Sm 0.626 0.948 0.263
Sm 0.591 0.937 0.195
Sm 0.109 0.108 0.229
Sm 0.143 0.119 0.296
Eu 0.574 0.594 0.160
Eu 0.790 0.666 0.595
Eu 0.349 0.852 0.708
Eu 0.022 0.409 0.047
Eu 0.309 0.507 0.633
Eu 0.538 0.582 0.085
Eu 0.431 0.213 0.861
Eu 0.200 0.471 0.407
Eu 0.890 0.699 0.784
Eu 0.719 0.641 0.445
Eu 0.272 0.495 0.557
Eu 0.504 0.237 0.009
Eu 0.736 0.983 0.482
Eu 0.849 0.355 0.709
Eu 0.411 0.871 0.823
Eu 0.180 0.130 0.369
Eu 0.449 0.884 0.898
Eu 0.809 0.007 0.632
Eu 0.485 0.897 0.971
Eu 0.038 0.081 0.084
Eu 0.254 0.155 0.519
Eu 0.555 0.924 0.123
Eu 0.700 0.971 0.407
Eu 0.870 0.027 0.746
Eu 0.390 0.200 0.784
Eu 0.772 0.995 0.557
Eu 0.329 0.180 0.671
Eu 0.004 0.737 0.009
Eu 0.911 0.373 0.823
Eu 0.161 0.461 0.332
Yb has 12 neighbours at 3.72–3.93 Å; Sm has 12 neighbours at 3.60–3.86 Å; Eu has 12 neighbours at 3.76–3.96 Å.
Volume 40.27 Å³/atom. Energy +0.4 meV/atom.

S40, with 54 atoms in the cell that was calculated:
P1; a 3.853, b 6.666, c 84.698, α 89.2, β 88.7, γ 90.0
Yb 0.415 0.404 0.160
Yb 0.577 0.790 0.859
Yb 0.333 0.041 0.331
Yb 0.096 0.633 0.823
Yb 0.316 0.366 0.369
Yb 0.058 0.617 0.896
Yb 0.016 0.602 0.971
Yb 0.241 0.342 0.520
Yb 0.633 0.477 0.747
Yb 0.169 0.318 0.671
Yb 0.037 0.277 0.933
Yb 0.915 0.904 0.160
Yb 0.705 0.828 0.596
Yb 0.473 0.090 0.046
Yb 0.077 0.294 0.859
Yb 0.777 0.854 0.444
Sm 0.867 0.553 0.262
Sm 0.898 0.564 0.195
Sm 0.383 0.392 0.229
Sm 0.351 0.379 0.296
Sm 0.367 0.052 0.262
Sm 0.398 0.064 0.195
Sm 0.883 0.892 0.229
Sm 0.850 0.881 0.296
Eu 0.537 0.773 0.933
Eu 0.205 0.329 0.596
Eu 0.651 0.149 0.709
Eu 0.973 0.590 0.046
Eu 0.686 0.489 0.634
Eu 0.453 0.417 0.084
Eu 0.797 0.527 0.406
Eu 0.115 0.306 0.785
Eu 0.277 0.355 0.444
Eu 0.723 0.501 0.558
Eu 0.493 0.762 0.008
Eu 0.259 0.015 0.482
Eu 0.151 0.646 0.710
Eu 0.596 0.133 0.823
Eu 0.816 0.869 0.368
Eu 0.558 0.118 0.896
Eu 0.187 0.988 0.633
Eu 0.515 0.104 0.970
Eu 0.953 0.918 0.084
Eu 0.741 0.843 0.520
Eu 0.433 0.077 0.123
Eu 0.297 0.026 0.407
Eu 0.133 0.977 0.747
Eu 0.614 0.803 0.785
Eu 0.222 0.001 0.558
Eu 0.669 0.818 0.671
Eu 0.994 0.262 0.009
Eu 0.758 0.515 0.482
Eu 0.934 0.577 0.123
Eu 0.833 0.538 0.331
Yb has 12 neighbours at 3.71–3.93 Å; Sm has 12 neighbours at 3.60–3.86 Å; Eu has 12 neighbours at 3.76–3.96 Å.
Volume 40.27 Å³/atom. Energy +0.4 meV/atom.

S41, with 54 atoms in the cell that was calculated:
P1; a 3.852, b 6.666, c 84.679, α 90.8, β 91.3, γ 90.0
Yb 0.247 0.084 0.492
Yb 0.462 0.160 0.927
Yb 0.445 0.486 0.890
Yb 0.119 0.373 0.230
Yb 0.886 0.632 0.777
Yb 0.157 0.386 0.305
Yb 0.194 0.399 0.380
Yb 0.963 0.658 0.927
Yb 0.368 0.461 0.740
Yb 0.578 0.528 0.154
Yb 0.040 0.683 0.078
Yb 0.175 0.723 0.342
Yb 0.284 0.097 0.568
Yb 0.502 0.171 0.002
Yb 0.729 0.912 0.455
Yb 0.906 0.972 0.815
Sm 0.334 0.449 0.671
Sm 0.300 0.436 0.604
Sm 0.817 0.609 0.637
Sm 0.851 0.619 0.705
Sm 0.834 0.949 0.671
Sm 0.800 0.939 0.603
Sm 0.317 0.109 0.637
Sm 0.350 0.122 0.704
Eu 0.675 0.227 0.342
Eu 0.783 0.597 0.568
Eu 0.001 0.671 0.002
Eu 0.559 0.854 0.115
Eu 0.229 0.410 0.455
Eu 0.521 0.512 0.040
Eu 0.747 0.585 0.492
Eu 0.639 0.214 0.267
Eu 0.266 0.423 0.530
Eu 0.406 0.475 0.814
Eu 0.099 0.699 0.191
Eu 0.926 0.646 0.853
Eu 0.482 0.498 0.964
Eu 0.712 0.238 0.417
Eu 0.944 0.987 0.890
Eu 0.059 0.357 0.116
Eu 0.619 0.872 0.229
Eu 0.387 0.132 0.778
Eu 0.657 0.884 0.305
Eu 0.021 0.012 0.040
Eu 0.693 0.897 0.379
Eu 0.868 0.960 0.740
Eu 0.078 0.028 0.154
Eu 0.598 0.202 0.192
Eu 0.426 0.146 0.852
Eu 0.982 0.999 0.964
Eu 0.540 0.183 0.078
Eu 0.212 0.739 0.418
Eu 0.139 0.711 0.267
Eu 0.766 0.926 0.530
Yb has 12 neighbours at 3.73–3.93 Å; Sm has 12 neighbours at 3.60–3.87 Å; Eu has 12 neighbours at 3.74–3.93 Å.
Volume 40.25 Å³/atom. Energy +0.4 meV/atom.

S42, with 54 atoms in the cell that was calculated:
P1; a 3.851, b 6.668, c 84.664, α 90.8, β 91.3, γ 90.0
Yb 0.754 0.915 0.507
Yb 0.557 0.515 0.109
Yb 0.881 0.622 0.769
Yb 0.115 0.369 0.224
Yb 0.844 0.610 0.695
Yb 0.808 0.598 0.620
Yb 0.039 0.344 0.072
Yb 0.633 0.540 0.261
Yb 0.421 0.470 0.845
Yb 0.962 0.315 0.921
Yb 0.827 0.273 0.658
Yb 0.716 0.905 0.433
Yb 0.500 0.829 0.997
Yb 0.272 0.085 0.544
Yb 0.862 0.285 0.732
Yb 0.235 0.074 0.470
Sm 0.666 0.553 0.330
Sm 0.699 0.566 0.397
Sm 0.183 0.392 0.364
Sm 0.150 0.382 0.296
Sm 0.167 0.054 0.330
Sm 0.200 0.063 0.398
Sm 0.684 0.893 0.364
Sm 0.650 0.879 0.297
Eu 0.327 0.770 0.658
Eu 0.216 0.403 0.433
Eu 0.999 0.330 0.997
Eu 0.441 0.144 0.883
Eu 0.772 0.588 0.545
Eu 0.481 0.488 0.959
Eu 0.254 0.411 0.507
Eu 0.362 0.782 0.732
Eu 0.735 0.577 0.470
Eu 0.597 0.528 0.186
Eu 0.902 0.298 0.808
Eu 0.076 0.356 0.147
Eu 0.520 0.502 0.035
Eu 0.290 0.759 0.583
Eu 0.058 0.017 0.110
Eu 0.941 0.641 0.883
Eu 0.381 0.124 0.769
Eu 0.615 0.868 0.224
Eu 0.344 0.113 0.695
Eu 0.981 0.988 0.959
Eu 0.308 0.100 0.620
Eu 0.539 0.843 0.072
Eu 0.133 0.041 0.261
Eu 0.921 0.970 0.845
Eu 0.402 0.795 0.807
Eu 0.576 0.854 0.147
Eu 0.020 0.002 0.034
Eu 0.462 0.815 0.921
Eu 0.790 0.259 0.582
Eu 0.096 0.029 0.186
Yb has 12 neighbours at 3.74–3.93 Å; Sm has 12 neighbours at 3.60–3.87 Å; Eu has 12 neighbours at 3.74–3.96 Å.
Volume 40.24 Å³/atom. Energy +0.5 meV/atom.

S43, with 54 atoms in the cell that was calculated:
Cm; a 169.351, b 3.853, c 6.666, α 90.0, β 90.8, γ 90.0
Yb 2a 0.430 0.000 0.210
Yb 2a 0.280 0.000 0.495
Yb 2a 0.412 0.000 0.870
Yb 2a 0.167 0.500 0.952
Yb 2a 0.242 0.000 0.478
Yb 2a 0.412 0.500 0.371
Yb 2a 0.186 0.500 0.626
Yb 2a 0.487 0.500 0.394
Yb 2a 0.062 0.000 0.419
Yb 2a 0.374 0.000 0.526
Yb 2a 0.336 0.500 0.682
Yb 2a 0.081 0.000 0.093
Yb 2a 0.299 0.000 0.170
Yb 2a 0.024 0.500 0.907
Yb 2a 0.430 0.500 0.710
Yb 2a 0.223 0.000 0.138
Sm 2a 0.132 0.000 0.441
Sm 2a 0.099 0.000 0.430
Sm 2a 0.115 0.500 0.602
Sm 2a 0.149 0.500 0.614
Sm 2a 0.132 0.500 0.941
Sm 2a 0.099 0.500 0.932
Sm 2a 0.115 0.000 0.102
Sm 2a 0.149 0.000 0.112
Eu 2a 0.468 0.000 0.222
Eu 2a 0.081 0.500 0.590
Eu 2a 0.298 0.500 0.668
Eu 2a 0.355 0.000 0.853
Eu 2a 0.024 0.000 0.407
Eu 2a 0.318 0.000 0.510
Eu 2a 0.043 0.500 0.580
Eu 2a 0.204 0.000 0.465
Eu 2a 0.393 0.500 0.698
Eu 2a 0.223 0.500 0.636
Eu 2a 0.005 0.500 0.235
Eu 2a 0.242 0.500 0.980
Eu 2a 0.355 0.500 0.356
Eu 2a 0.185 0.000 0.123
Eu 2a 0.448 0.000 0.882
Eu 2a 0.317 0.500 0.010
Eu 2a 0.487 0.000 0.893
Eu 2a 0.043 0.000 0.079
Eu 2a 0.261 0.000 0.154
Eu 2a 0.062 0.500 0.921
Eu 2a 0.205 0.500 0.965
Eu 2a 0.374 0.500 0.026
Eu 2a 0.393 0.000 0.199
Eu 2a 0.280 0.500 0.997
Eu 2a 0.336 0.000 0.182
Eu 2a 0.006 0.000 0.735
Eu 2a 0.448 0.500 0.381
Eu 2a 0.261 0.500 0.652
Eu 2a 0.167 0.000 0.454
Eu 2a 0.468 0.500 0.721
Yb has 12 neighbours at 3.73–3.92 Å; Sm has 12 neighbours at 3.60–3.86 Å; Eu has 12 neighbours at 3.76–3.95 Å.
Volume 40.28 Å³/atom. Energy +0.5 meV/atom.

S44, with 54 atoms in the cell that was calculated:
P1; a 3.851, b 6.665, c 84.672, α 90.8, β 91.3, γ 90.0
Yb 0.693 0.899 0.379
Yb 0.447 0.484 0.890
Yb 0.119 0.372 0.230
Yb 0.889 0.629 0.777
Yb 0.158 0.385 0.304
Yb 0.193 0.399 0.379
Yb 0.964 0.656 0.927
Yb 0.370 0.458 0.740
Yb 0.579 0.527 0.154
Yb 0.039 0.682 0.078
Yb 0.287 0.096 0.568
Yb 0.501 0.170 0.003
Yb 0.731 0.913 0.455
Yb 0.139 0.710 0.267
Yb 0.769 0.926 0.531
Yb 0.908 0.969 0.814
Sm 0.337 0.447 0.670
Sm 0.304 0.434 0.603
Sm 0.821 0.607 0.637
Sm 0.853 0.617 0.704
Sm 0.837 0.946 0.670
Sm 0.804 0.937 0.603
Sm 0.320 0.107 0.637
Sm 0.353 0.120 0.704
Eu 0.676 0.226 0.342
Eu 0.787 0.597 0.568
Eu 0.001 0.669 0.003
Eu 0.559 0.854 0.116
Eu 0.231 0.413 0.455
Eu 0.520 0.510 0.041
Eu 0.749 0.587 0.492
Eu 0.640 0.213 0.267
Eu 0.268 0.424 0.530
Eu 0.408 0.471 0.814
Eu 0.099 0.698 0.192
Eu 0.928 0.642 0.852
Eu 0.483 0.497 0.965
Eu 0.712 0.239 0.417
Eu 0.947 0.983 0.890
Eu 0.059 0.357 0.117
Eu 0.619 0.870 0.230
Eu 0.389 0.129 0.777
Eu 0.658 0.883 0.304
Eu 0.020 0.010 0.040
Eu 0.249 0.084 0.493
Eu 0.464 0.157 0.927
Eu 0.870 0.957 0.740
Eu 0.079 0.027 0.154
Eu 0.600 0.200 0.192
Eu 0.428 0.143 0.852
Eu 0.983 0.997 0.965
Eu 0.539 0.182 0.078
Eu 0.212 0.741 0.417
Eu 0.176 0.725 0.342
Yb has 12 neighbours at 3.74–3.94 Å; Sm has 12 neighbours at 3.60–3.87 Å; Eu has 12 neighbours at 3.74–3.94 Å.
Volume 40.24 Å³/atom. Energy +0.5 meV/atom.

S45, with 54 atoms in the cell that was calculated:
P1; a 3.853, b 6.667, c 84.687, α 90.8, β 91.3, γ 90.0
Yb 0.230 0.483 0.482
Yb 0.661 0.960 0.332
Yb 0.730 0.983 0.483
Yb 0.406 0.872 0.822
Yb 0.444 0.884 0.897
Yb 0.977 0.400 0.971
Yb 0.248 0.155 0.519
Yb 0.052 0.423 0.122
Yb 0.864 0.023 0.746
Yb 0.321 0.177 0.671
Yb 0.960 0.725 0.934
Yb 0.073 0.098 0.160
Yb 0.783 0.667 0.595
Yb 0.512 0.911 0.047
Yb 0.425 0.210 0.859
Yb 0.713 0.645 0.446
Sm 0.126 0.449 0.262
Sm 0.091 0.437 0.195
Sm 0.609 0.610 0.229
Sm 0.643 0.622 0.296
Sm 0.626 0.949 0.263
Sm 0.591 0.939 0.195
Sm 0.109 0.110 0.229
Sm 0.143 0.119 0.296
Eu 0.460 0.226 0.934
Eu 0.573 0.596 0.160
Eu 0.283 0.166 0.595
Eu 0.843 0.348 0.708
Eu 0.012 0.411 0.047
Eu 0.801 0.006 0.633
Eu 0.532 0.584 0.085
Eu 0.926 0.714 0.859
Eu 0.197 0.474 0.408
Eu 0.385 0.196 0.784
Eu 0.213 0.144 0.446
Eu 0.765 0.995 0.557
Eu 0.493 0.239 0.009
Eu 0.343 0.851 0.709
Eu 0.906 0.370 0.822
Eu 0.179 0.132 0.369
Eu 0.943 0.384 0.896
Eu 0.302 0.506 0.632
Eu 0.476 0.897 0.971
Eu 0.032 0.083 0.084
Eu 0.747 0.654 0.519
Eu 0.553 0.925 0.123
Eu 0.696 0.973 0.408
Eu 0.364 0.523 0.746
Eu 0.886 0.698 0.785
Eu 0.265 0.495 0.557
Eu 0.822 0.677 0.671
Eu 0.993 0.740 0.009
Eu 0.679 0.633 0.370
Eu 0.161 0.461 0.332
Yb has 12 neighbours at 3.72–3.92 Å; Sm has 12 neighbours at 3.60–3.87 Å; Eu has 12 neighbours at 3.75–3.97 Å.
Volume 40.27 Å³/atom. Energy +0.5 meV/atom.

S46, with 54 atoms in the cell that was calculated:
P1; a 3.853, b 6.666, c 84.690, α 89.2, β 88.7, γ 90.0
Yb 0.745 0.984 0.518
Yb 0.669 0.962 0.668
Yb 0.245 0.484 0.517
Yb 0.913 0.368 0.178
Yb 0.950 0.383 0.103
Yb 0.991 0.398 0.029
Yb 0.765 0.657 0.481
Yb 0.070 0.423 0.878
Yb 0.381 0.525 0.253
Yb 0.846 0.681 0.329
Yb 0.970 0.721 0.066
Yb 0.087 0.098 0.840
Yb 0.307 0.169 0.405
Yb 0.534 0.911 0.953
Yb 0.931 0.708 0.141
Yb 0.225 0.145 0.554
Sm 0.136 0.450 0.738
Sm 0.104 0.437 0.805
Sm 0.620 0.611 0.771
Sm 0.652 0.624 0.704
Sm 0.636 0.951 0.738
Sm 0.604 0.939 0.805
Sm 0.120 0.111 0.771
Sm 0.152 0.121 0.704
Eu 0.470 0.224 0.066
Eu 0.587 0.596 0.840
Eu 0.807 0.668 0.405
Eu 0.365 0.851 0.292
Eu 0.034 0.411 0.953
Eu 0.328 0.509 0.367
Eu 0.552 0.583 0.915
Eu 0.431 0.211 0.141
Eu 0.206 0.472 0.592
Eu 0.897 0.694 0.216
Eu 0.725 0.645 0.554
Eu 0.286 0.498 0.443
Eu 0.513 0.238 0.991
Eu 0.865 0.354 0.291
Eu 0.413 0.866 0.178
Eu 0.187 0.133 0.631
Eu 0.450 0.880 0.103
Eu 0.828 0.009 0.367
Eu 0.491 0.896 0.029
Eu 0.052 0.083 0.916
Eu 0.265 0.156 0.481
Eu 0.571 0.925 0.877
Eu 0.705 0.974 0.592
Eu 0.882 0.025 0.253
Eu 0.397 0.197 0.215
Eu 0.786 0.998 0.443
Eu 0.346 0.181 0.329
Eu 0.013 0.738 0.991
Eu 0.687 0.635 0.630
Eu 0.169 0.463 0.668
Yb has 12 neighbours at 3.72–3.93 Å; Sm has 12 neighbours at 3.59–3.87 Å; Eu has 12 neighbours at 3.75–3.96 Å.
Volume 40.27 Å³/atom. Energy +0.5 meV/atom.

S47, with 54 atoms in the cell that was calculated:
P1; a 3.853, b 6.667, c 84.697, α 90.8, β 91.3, γ 90.0
Yb 0.585 0.595 0.160
Yb 0.746 0.984 0.481
Yb 0.668 0.959 0.332
Yb 0.246 0.481 0.481
Yb 0.903 0.373 0.822
Yb 0.689 0.633 0.369
Yb 0.984 0.398 0.972
Yb 0.065 0.423 0.124
Yb 0.362 0.529 0.746
Yb 0.825 0.684 0.670
Yb 0.965 0.725 0.935
Yb 0.084 0.097 0.160
Yb 0.293 0.169 0.595
Yb 0.525 0.909 0.048
Yb 0.924 0.712 0.859
Yb 0.227 0.144 0.445
Sm 0.134 0.447 0.262
Sm 0.102 0.436 0.195
Sm 0.618 0.608 0.229
Sm 0.650 0.621 0.296
Sm 0.634 0.948 0.262
Sm 0.602 0.936 0.195
Sm 0.119 0.108 0.229
Sm 0.150 0.119 0.296
Eu 0.466 0.226 0.935
Eu 0.793 0.668 0.595
Eu 0.343 0.855 0.708
Eu 0.025 0.409 0.048
Eu 0.308 0.510 0.633
Eu 0.545 0.581 0.086
Eu 0.424 0.214 0.859
Eu 0.207 0.472 0.407
Eu 0.883 0.699 0.784
Eu 0.727 0.643 0.445
Eu 0.278 0.495 0.557
Eu 0.504 0.237 0.010
Eu 0.843 0.358 0.709
Eu 0.403 0.871 0.822
Eu 0.189 0.130 0.369
Eu 0.446 0.885 0.897
Eu 0.808 0.010 0.632
Eu 0.484 0.896 0.972
Eu 0.044 0.081 0.086
Eu 0.262 0.155 0.519
Eu 0.564 0.923 0.124
Eu 0.708 0.972 0.407
Eu 0.862 0.029 0.746
Eu 0.384 0.202 0.784
Eu 0.778 0.996 0.557
Eu 0.325 0.184 0.671
Eu 0.004 0.737 0.010
Eu 0.946 0.387 0.897
Eu 0.762 0.655 0.519
Eu 0.168 0.461 0.332
Yb has 12 neighbours at 3.70–3.92 Å; Sm has 12 neighbours at 3.60–3.86 Å; Eu has 12 neighbours at 3.76–3.96 Å.
Volume 40.27 Å³/atom. Energy +0.5 meV/atom.

S48, with 54 atoms in the cell that was calculated:
P1; a 3.852, b 6.668, c 84.669, α 90.8, β 91.3, γ 90.0
Yb 0.708 0.239 0.417
Yb 0.061 0.356 0.117
Yb 0.434 0.483 0.890
Yb 0.117 0.374 0.230
Yb 0.876 0.631 0.777
Yb 0.191 0.399 0.381
Yb 0.357 0.460 0.740
Yb 0.580 0.527 0.154
Yb 0.040 0.682 0.080
Yb 0.172 0.726 0.343
Yb 0.275 0.096 0.568
Yb 0.497 0.170 0.004
Yb 0.726 0.912 0.455
Yb 0.135 0.713 0.268
Yb 0.760 0.925 0.531
Yb 0.895 0.970 0.814
Sm 0.323 0.448 0.670
Sm 0.291 0.435 0.603
Sm 0.806 0.609 0.637
Sm 0.839 0.619 0.704
Sm 0.823 0.948 0.671
Sm 0.791 0.938 0.603
Sm 0.306 0.109 0.637
Sm 0.339 0.122 0.704
Eu 0.672 0.228 0.343
Eu 0.776 0.597 0.568
Eu 0.997 0.669 0.004
Eu 0.561 0.852 0.117
Eu 0.226 0.410 0.455
Eu 0.518 0.509 0.042
Eu 0.744 0.586 0.493
Eu 0.635 0.214 0.267
Eu 0.260 0.423 0.530
Eu 0.395 0.472 0.814
Eu 0.099 0.699 0.192
Eu 0.914 0.643 0.852
Eu 0.475 0.496 0.966
Eu 0.934 0.984 0.890
Eu 0.617 0.872 0.230
Eu 0.376 0.131 0.777
Eu 0.654 0.886 0.305
Eu 0.018 0.010 0.042
Eu 0.690 0.898 0.380
Eu 0.244 0.083 0.493
Eu 0.453 0.157 0.928
Eu 0.856 0.960 0.740
Eu 0.080 0.029 0.155
Eu 0.599 0.202 0.193
Eu 0.413 0.143 0.852
Eu 0.974 0.997 0.966
Eu 0.540 0.184 0.080
Eu 0.208 0.740 0.418
Eu 0.154 0.388 0.305
Eu 0.953 0.656 0.928
Yb has 12 neighbours at 3.74–3.93 Å; Sm has 12 neighbours at 3.60–3.87 Å; Eu has 12 neighbours at 3.74–3.97 Å.
Volume 40.26 Å³/atom. Energy +0.5 meV/atom.

S49, with 54 atoms in the cell that was calculated:
P1; a 3.852, b 6.667, c 84.675, α 90.8, β 91.3, γ 90.0
Yb 0.490 0.894 0.972
Yb 0.051 0.081 0.085
Yb 0.696 0.973 0.408
Yb 0.662 0.960 0.332
Yb 0.388 0.198 0.784
Yb 0.232 0.486 0.482
Yb 0.907 0.369 0.820
Yb 0.750 0.658 0.519
Yb 0.070 0.420 0.123
Yb 0.369 0.526 0.746
Yb 0.830 0.683 0.670
Yb 0.087 0.096 0.160
Yb 0.289 0.172 0.595
Yb 0.532 0.908 0.048
Yb 0.925 0.707 0.858
Yb 0.213 0.145 0.444
Sm 0.132 0.448 0.263
Sm 0.102 0.435 0.196
Sm 0.617 0.609 0.229
Sm 0.647 0.622 0.296
Sm 0.632 0.948 0.263
Sm 0.602 0.937 0.195
Sm 0.117 0.108 0.229
Sm 0.147 0.119 0.296
Eu 0.468 0.220 0.934
Eu 0.586 0.594 0.160
Eu 0.789 0.671 0.595
Eu 0.349 0.853 0.708
Eu 0.031 0.407 0.048
Eu 0.310 0.512 0.633
Eu 0.551 0.581 0.086
Eu 0.425 0.209 0.858
Eu 0.195 0.472 0.407
Eu 0.887 0.695 0.783
Eu 0.713 0.644 0.445
Eu 0.269 0.499 0.557
Eu 0.511 0.233 0.010
Eu 0.732 0.987 0.482
Eu 0.849 0.356 0.708
Eu 0.406 0.868 0.821
Eu 0.178 0.131 0.370
Eu 0.445 0.879 0.896
Eu 0.810 0.012 0.632
Eu 0.250 0.159 0.519
Eu 0.570 0.924 0.123
Eu 0.868 0.028 0.746
Eu 0.769 0.999 0.557
Eu 0.330 0.183 0.670
Eu 0.011 0.736 0.010
Eu 0.678 0.635 0.370
Eu 0.945 0.381 0.896
Eu 0.990 0.394 0.972
Eu 0.162 0.460 0.332
Eu 0.968 0.721 0.934
Yb has 12 neighbours at 3.72–3.93 Å; Sm has 12 neighbours at 3.60–3.87 Å; Eu has 12 neighbours at 3.75–3.97 Å.
Volume 40.26 Å³/atom. Energy +0.5 meV/atom.

S50, with 54 atoms in the cell that was calculated:
P1; a 3.851, b 6.668, c 84.676, α 90.7, β 91.3, γ 90.0
Yb 0.640 0.149 0.292
Yb 0.978 0.583 0.953
Yb 0.675 0.494 0.366
Yb 0.798 0.529 0.593
Yb 0.088 0.625 0.179
Yb 0.053 0.609 0.103
Yb 0.017 0.596 0.028
Yb 0.235 0.343 0.479
Yb 0.942 0.573 0.878
Yb 0.840 0.541 0.668
Yb 0.623 0.474 0.255
Yb 0.157 0.321 0.329
Yb 0.925 0.899 0.840
Yb 0.693 0.832 0.404
Yb 0.478 0.083 0.953
Yb 0.776 0.855 0.555
Sm 0.876 0.552 0.738
Sm 0.909 0.563 0.805
Sm 0.393 0.390 0.771
Sm 0.358 0.382 0.704
Sm 0.376 0.052 0.738
Sm 0.409 0.061 0.805
Sm 0.893 0.891 0.771
Sm 0.858 0.879 0.704
Eu 0.535 0.767 0.066
Eu 0.425 0.402 0.840
Eu 0.193 0.335 0.404
Eu 0.460 0.412 0.915
Eu 0.571 0.782 0.141
Eu 0.106 0.301 0.217
Eu 0.276 0.357 0.555
Eu 0.714 0.505 0.442
Eu 0.497 0.755 0.990
Eu 0.256 0.015 0.518
Eu 0.140 0.644 0.292
Eu 0.588 0.125 0.179
Eu 0.819 0.867 0.630
Eu 0.553 0.109 0.103
Eu 0.176 0.994 0.367
Eu 0.517 0.096 0.028
Eu 0.960 0.911 0.915
Eu 0.736 0.845 0.479
Eu 0.442 0.071 0.877
Eu 0.298 0.027 0.592
Eu 0.340 0.041 0.668
Eu 0.123 0.976 0.255
Eu 0.605 0.799 0.217
Eu 0.214 0.005 0.441
Eu 0.657 0.821 0.329
Eu 0.997 0.257 0.990
Eu 0.756 0.515 0.517
Eu 0.319 0.369 0.630
Eu 0.035 0.270 0.066
Eu 0.071 0.285 0.141
Yb has 12 neighbours at 3.72–3.93 Å; Sm has 12 neighbours at 3.60–3.87 Å; Eu has 12 neighbours at 3.75–3.94 Å.
Volume 40.25 Å³/atom. Energy +0.5 meV/atom.

S51, with 54 atoms in the cell that was calculated:
P1; a 3.853, b 6.666, c 84.683, α 90.8, β 91.3, γ 90.0
Yb 0.264 0.156 0.519
Yb 0.245 0.482 0.483
Yb 0.688 0.629 0.369
Yb 0.952 0.385 0.897
Yb 0.988 0.397 0.972
Yb 0.764 0.655 0.519
Yb 0.066 0.421 0.123
Yb 0.169 0.458 0.333
Yb 0.377 0.524 0.746
Yb 0.838 0.680 0.670
Yb 0.970 0.722 0.935
Yb 0.084 0.096 0.161
Yb 0.300 0.168 0.594
Yb 0.527 0.909 0.047
Yb 0.934 0.710 0.860
Yb 0.226 0.143 0.445
Sm 0.135 0.446 0.263
Sm 0.102 0.434 0.196
Sm 0.619 0.607 0.230
Sm 0.652 0.617 0.297
Sm 0.635 0.946 0.263
Sm 0.602 0.936 0.196
Sm 0.119 0.107 0.230
Sm 0.152 0.120 0.297
Eu 0.470 0.226 0.935
Eu 0.584 0.594 0.160
Eu 0.800 0.668 0.594
Eu 0.357 0.850 0.708
Eu 0.027 0.409 0.047
Eu 0.319 0.508 0.632
Eu 0.547 0.581 0.086
Eu 0.434 0.212 0.860
Eu 0.206 0.470 0.407
Eu 0.895 0.696 0.784
Eu 0.726 0.641 0.445
Eu 0.282 0.495 0.556
Eu 0.507 0.236 0.009
Eu 0.745 0.983 0.482
Eu 0.857 0.353 0.708
Eu 0.415 0.870 0.822
Eu 0.188 0.130 0.370
Eu 0.453 0.882 0.897
Eu 0.818 0.008 0.632
Eu 0.489 0.895 0.972
Eu 0.047 0.081 0.085
Eu 0.566 0.924 0.123
Eu 0.707 0.970 0.408
Eu 0.669 0.957 0.332
Eu 0.876 0.024 0.746
Eu 0.395 0.197 0.784
Eu 0.782 0.996 0.557
Eu 0.338 0.180 0.670
Eu 0.008 0.737 0.010
Eu 0.914 0.371 0.822
Yb has 12 neighbours at 3.72–3.93 Å; Sm has 12 neighbours at 3.60–3.87 Å; Eu has 12 neighbours at 3.74–3.96 Å.
Volume 40.26 Å³/atom. Energy +0.5 meV/atom.

S52, with 54 atoms in the cell that was calculated:
P1; a 3.853, b 6.668, c 84.672, α 90.8, β 91.3, γ 90.0
Yb 0.019 0.413 0.047
Yb 0.808 0.013 0.634
Yb 0.479 0.900 0.971
Yb 0.659 0.961 0.332
Yb 0.383 0.202 0.783
Yb 0.326 0.183 0.670
Yb 0.902 0.373 0.820
Yb 0.677 0.636 0.370
Yb 0.752 0.659 0.521
Yb 0.056 0.424 0.123
Yb 0.363 0.529 0.745
Yb 0.826 0.686 0.670
Yb 0.075 0.099 0.160
Yb 0.290 0.171 0.597
Yb 0.922 0.712 0.857
Yb 0.215 0.148 0.445
Sm 0.126 0.450 0.263
Sm 0.093 0.437 0.196
Sm 0.610 0.611 0.229
Sm 0.642 0.623 0.296
Sm 0.626 0.950 0.263
Sm 0.593 0.939 0.196
Sm 0.109 0.110 0.229
Sm 0.142 0.121 0.297
Eu 0.460 0.225 0.933
Eu 0.575 0.596 0.160
Eu 0.789 0.672 0.596
Eu 0.344 0.857 0.708
Eu 0.308 0.511 0.634
Eu 0.537 0.584 0.085
Eu 0.421 0.214 0.857
Eu 0.196 0.475 0.407
Eu 0.883 0.698 0.782
Eu 0.715 0.647 0.445
Eu 0.270 0.499 0.558
Eu 0.500 0.240 0.010
Eu 0.733 0.987 0.483
Eu 0.844 0.357 0.708
Eu 0.403 0.872 0.820
Eu 0.177 0.133 0.369
Eu 0.441 0.885 0.895
Eu 0.037 0.086 0.085
Eu 0.252 0.158 0.521
Eu 0.556 0.926 0.123
Eu 0.696 0.976 0.407
Eu 0.863 0.031 0.746
Eu 0.771 0.999 0.559
Eu 0.999 0.740 0.009
Eu 0.233 0.487 0.483
Eu 0.941 0.386 0.895
Eu 0.979 0.399 0.971
Eu 0.159 0.463 0.332
Eu 0.960 0.727 0.934
Eu 0.519 0.912 0.047
Yb has 12 neighbours at 3.72–3.93 Å; Sm has 12 neighbours at 3.60–3.86 Å; Eu has 12 neighbours at 3.76–3.96 Å.
Volume 40.27 Å³/atom. Energy +0.5 meV/atom.

S53, with 54 atoms in the cell that was calculated:
P1; a 3.851, b 6.667, c 84.665, α 90.8, β 91.3, γ 90.0
Yb 0.750 0.915 0.508
Yb 0.016 0.998 0.035
Yb 0.553 0.511 0.110
Yb 0.881 0.625 0.770
Yb 0.110 0.365 0.224
Yb 0.845 0.611 0.695
Yb 0.808 0.597 0.620
Yb 0.034 0.339 0.073
Yb 0.628 0.536 0.261
Yb 0.418 0.470 0.846
Yb 0.960 0.314 0.922
Yb 0.827 0.273 0.658
Yb 0.710 0.902 0.433
Yb 0.498 0.826 0.998
Yb 0.270 0.085 0.545
Yb 0.230 0.072 0.470
Sm 0.661 0.549 0.331
Sm 0.693 0.563 0.398
Sm 0.177 0.389 0.364
Sm 0.145 0.378 0.297
Sm 0.162 0.049 0.330
Sm 0.193 0.060 0.398
Sm 0.677 0.889 0.364
Sm 0.645 0.875 0.297
Eu 0.327 0.769 0.658
Eu 0.210 0.401 0.433
Eu 0.998 0.326 0.998
Eu 0.439 0.144 0.885
Eu 0.770 0.587 0.545
Eu 0.481 0.486 0.960
Eu 0.250 0.411 0.508
Eu 0.363 0.783 0.733
Eu 0.730 0.576 0.470
Eu 0.591 0.524 0.186
Eu 0.899 0.299 0.809
Eu 0.073 0.352 0.148
Eu 0.516 0.498 0.036
Eu 0.290 0.758 0.583
Eu 0.053 0.012 0.110
Eu 0.938 0.641 0.884
Eu 0.381 0.125 0.771
Eu 0.609 0.864 0.224
Eu 0.345 0.112 0.695
Eu 0.981 0.985 0.960
Eu 0.308 0.099 0.621
Eu 0.534 0.840 0.072
Eu 0.128 0.037 0.261
Eu 0.918 0.970 0.846
Eu 0.399 0.796 0.808
Eu 0.573 0.850 0.148
Eu 0.460 0.814 0.922
Eu 0.789 0.257 0.582
Eu 0.863 0.286 0.733
Eu 0.091 0.025 0.186
Yb has 12 neighbours at 3.74–3.93 Å; Sm has 12 neighbours at 3.60–3.87 Å; Eu has 12 neighbours at 3.74–3.96 Å.
Volume 40.24 Å³/atom. Energy +0.5 meV/atom.

S54, with 54 atoms in the cell that was calculated:
P1; a 3.851, b 6.669, c 84.662, α 90.8, β 91.3, γ 90.0
Yb 0.445 0.147 0.885
Yb 0.405 0.798 0.809
Yb 0.020 0.005 0.035
Yb 0.555 0.518 0.109
Yb 0.886 0.627 0.772
Yb 0.111 0.372 0.223
Yb 0.038 0.346 0.072
Yb 0.628 0.543 0.259
Yb 0.963 0.319 0.922
Yb 0.828 0.273 0.659
Yb 0.713 0.905 0.432
Yb 0.501 0.833 0.998
Yb 0.270 0.087 0.544
Yb 0.868 0.287 0.734
Yb 0.232 0.074 0.469
Yb 0.093 0.032 0.185
Sm 0.662 0.554 0.329
Sm 0.696 0.566 0.396
Sm 0.179 0.393 0.362
Sm 0.145 0.384 0.295
Sm 0.162 0.055 0.329
Sm 0.196 0.063 0.396
Sm 0.679 0.893 0.362
Sm 0.645 0.881 0.295
Eu 0.328 0.773 0.659
Eu 0.213 0.403 0.431
Eu 0.000 0.333 0.998
Eu 0.770 0.588 0.544
Eu 0.482 0.493 0.960
Eu 0.251 0.413 0.507
Eu 0.369 0.785 0.735
Eu 0.732 0.576 0.469
Eu 0.593 0.530 0.185
Eu 0.905 0.299 0.809
Eu 0.074 0.359 0.147
Eu 0.519 0.505 0.035
Eu 0.290 0.761 0.582
Eu 0.056 0.019 0.110
Eu 0.945 0.646 0.885
Eu 0.386 0.127 0.771
Eu 0.611 0.872 0.222
Eu 0.348 0.114 0.697
Eu 0.983 0.993 0.960
Eu 0.309 0.101 0.621
Eu 0.751 0.916 0.507
Eu 0.538 0.846 0.072
Eu 0.128 0.043 0.260
Eu 0.925 0.972 0.847
Eu 0.574 0.858 0.147
Eu 0.464 0.822 0.922
Eu 0.790 0.260 0.582
Eu 0.848 0.612 0.697
Eu 0.809 0.600 0.621
Eu 0.425 0.473 0.847
Yb has 12 neighbours at 3.74–3.94 Å; Sm has 12 neighbours at 3.60–3.87 Å; Eu has 12 neighbours at 3.74–3.96 Å.
Volume 40.25 Å³/atom. Energy +0.5 meV/atom.
